# Thermal expansion and heat capacity: K3RbV8Ag3AuO24, polymorph S751

The nominal charges in K3RbV8Ag3AuO24 are K +1, Rb +1, V +5, Ag +1, Au +1 and O -2.

The phonons here are calculated in the learned interatomic potential that was used for the structure search.

## Polymorph S751

The structure (P1, 40 atoms) was taken from DFT and relaxed again in the learned potential, since phonons need a structure at rest in the forces that are used. Its volume went from 15.346 to 15.684 Å³ per atom, a change of 2.2%, and the furthest that an atom moved within the cell was 0.269 Å. The conventional cell is then a = 9.300, b = 9.432 and c = 9.345 Å, with α = 108.9°, β = 104.4° and γ = 115.0°.

The force constants come from moving each of the 40 atoms of the primitive cell by ±0.02 Å along three axes, in a supercell of 2400 atoms whose shortest repeat is 36.0 Å. On a mesh of 8×8×8 wave vectors, which avoids Γ, the frequencies reach 30.80 THz and average 10.37 THz. As interpolated, the lowest is imaginary, at 0.53i THz, and the 0.04% of the modes that are imaginary or under 0.1 THz are left out of every sum.

The softest interpolated modes were calculated again in supercells that hold their wave vectors, which are given in the conventional cell's reciprocal axes.

| q | Atoms in the supercell | Lowest mode as interpolated (THz) | Calculated directly (THz) |
| --- | --- | --- | --- |
| (3/10, −1/5, −3/10) | 400 | 0.53i | 0.35 |
| (−1/3, 1/6, 1/3) | 240 | 0.51i | 0.43 |

The harmonic modes give the following.

| T (K) | Heat capacity at a fixed cell (J/(K mol of atoms)) | Vibrational entropy (J/(K mol of atoms)) |
| --- | --- | --- |
| 50 | 6.17 | 4.46 |
| 100 | 11.12 | 10.38 |
| 150 | 14.26 | 15.53 |
| 200 | 16.38 | 19.94 |
| 250 | 17.96 | 23.78 |
| 300 | 19.20 | 27.17 |
| 350 | 20.18 | 30.20 |
| 400 | 20.95 | 32.95 |
| 450 | 21.57 | 35.45 |
| 500 | 22.07 | 37.75 |
| 600 | 22.80 | 41.85 |
| 700 | 23.30 | 45.40 |
| 800 | 23.64 | 48.54 |
| 900 | 23.89 | 51.34 |
| 1000 | 24.08 | 53.86 |

As a test, six supercells were drawn from the harmonic phonons' own distribution of displacements, with zero-point motion. This is the rms force that the harmonic constants miss in them, as a share of the whole, at the first of 100, 300 and 600 K where it passes 40%. The test's supercell is smaller than the phonons', and has harmonic constants of its own. A large share need not shift an element's mean frequency much.

| T (K) | All atoms of S751 | O | K | V | Rb | Ag | Au |
| --- | --- | --- | --- | --- | --- | --- | --- |
| 300 | 40% | 45% | 61% | 33% | 53% | 53% | 37% |

Polymorph S751's thermal expansion couldn't be calculated. To first order, warming to 300 K would strain it by 0.7% in the mean and 5.8% along one direction, and that theory is used only up to 1.7% and 3%. On the 8×8×8 mesh that gives the expansion, which can miss softer modes between its points, its lowest interpolated branch reaches 0.53i THz, and so soft a branch can make the strains from warming far too large. With the force constants interpolated between the supercell's own wave vectors, S751 has imaginary modes down to 0.53i THz, which are left out of any sum that meets them. At q = (3/10, −1/5, −3/10) in the conventional cell's reciprocal axes, interpolation gives 0.53i THz, and a supercell that holds that wave vector gives 0.35 THz. So that mode is an artefact of the interpolation. False softness tends to overstate the atoms' thermal motion, and makes other values that hang on the lowest modes less sure. In S751 40% of the rms force at 300 K isn't harmonic, so its values at that temperature and above are rough. No separate long-range electric term is added to the phonons, so the splitting of longitudinal from transverse optical modes is missing at Γ and rough near it. Values above room temperature assume that the phase survives.


Relaxed in the learned potential, S751 has the same structure as S731, with no atom over 0.01 Å from its counterpart. So these
  values are that one structure's, and can't tell those polymorphs apart.